# Excerpts of the magnetic runs: CeCr2AgO8 (part 3 of 3)

These runs are our DFT code's, and start from VASP's structure. Unless another functional is named they are based on r²SCAN, with a Hubbard U where the polymorph has one.

The nominal charges in CeCr2AgO8 are Ce +3, Cr +6, Ag +1 and O -2.

Unlike fillings after relaxation of the cell and atoms in r²SCAN+U+D4, polymorph S46. The spin orders are calculated on filling 2
state      atoms  volume (Å³ an atom)  space group  E (eV)        gap (eV)  moments (μB)
filling 1  24     14.107               C2/m         -50997.61705  0.655     O |m| 0.03 to 0.29 Cr +0.16,+0.16,+0.70,+0.72 Ag -0.23,-0.23 Ce +0.94,+0.94
filling 2  24     14.103               C2/m         -50997.61708  0.651     O |m| 0.03 to 0.30 Cr +0.16,+0.17,+0.73,+0.70 Ag -0.23,-0.23 Ce +0.94,+0.94

The primitive cell to which the supercells and wavevectors below refer, and its spins, polymorph S46
a =   4.9646  -3.6554   0.1036  (Å; length 6.166)
b =   4.9636   3.6540   0.1058  (Å; length 6.164)
c =   0.7231  -3.6519   9.3426  (Å; length 10.057)
element  fractional position   moment (μB)
Cr       0.3003 0.4923 0.1916  +0.73
Cr       0.6996 0.5081 0.8077  +0.70
Ce       0.2430 0.1682 0.9244  +0.94
Ce       0.7566 0.8324 0.0752  +0.94
smaller moments, which no order below turns over: Cr +0.16, Cr +0.17

Collinear spin orders in r²SCAN+U, polymorph S46, with the occupation matrices held (which in tests changed such energies by up to about a third): the lowest 14 of 25, each against parallel spins in its own supercell (rows of the matrix on the primitive cell)
supercell    spins         above parallel (meV a primitive cell)  gap (eV)
100/010/003  uuuuuuuuuuud  1.259                                  0.71
100/010/001  uuud          3.766                                  0.70
101/011/002  uuuduudu      3.767                                  0.70
101/011/002  udduduud      18.737                                 0.82
101/011/002  uduuduuu      19.698                                 0.82
100/010/002  uuuudddd      20.198                                 0.69
101/011/002  ududduud      20.278                                 0.82
100/010/002  uudddduu      21.277                                 0.70
100/011/002  uudddduu      21.489                                 0.78
101/011/002  ududdudu      21.898                                 0.82
100/011/002  uuuudddd      21.918                                 0.78
110/020/001  ududdudu      22.088                                 0.83
110/020/001  udduduud      24.162                                 0.84
110/020/001  uuuudddd      49.698                                 0.73

The order that is called the lowest from here on, polymorph S46
uuuu in 100/010/001

Orders of polymorph S46 that are left out of that ranking and of the fit
supercell    spins     above parallel (meV a primitive cell)  why
100/010/001  uudd      7.601                                  It lies far off the others' fit, as when an f shell's orbitals turn.
100/011/002  ududdudu  52.564                                 It lies far off the others' fit, as when an f shell's orbitals turn.
100/011/002  udduduud  47.433                                 It lies far off the others' fit, as when an f shell's orbitals turn.
100/010/002  ududdudu  51.445                                 It lies far off the others' fit, as when an f shell's orbitals turn.

Heisenberg fit, E = −Σ J s·s′ over pairs of unit spins within 7.0 Å, polymorph S46: 25 orders, rms energy 39.034 meV, rms miss of an order that is left out 0.164 meV
pair   distance (Å)  pairs a cell  J (meV)  error (meV)
Ce–Ce  4.05–4.05     2             0.046    0.012
Ce–Ce  4.19–4.19     1             0.107    0.021
Ce–Ce  6.15–6.17     5             0.036    0.006
Ce–Cr  3.28–3.29     2             0.701    0.016
Ce–Cr  3.97–3.97     4             0.195    0.008
Ce–Cr  4.00–4.00     2             0.577    0.022
Ce–Cr  5.25–5.25     4             -0.002   0.008
Ce–Cr  6.18–6.18     2             -0.017   0.019
Cr–Cr  3.97–3.97     1             4.923    0.027
Cr–Cr  6.06–6.07     2             1.778    0.012
Cr–Cr  6.16–6.17     4             1.175    0.007
Cr–Cr  6.20–6.20     1             15.668   0.021




Classical Monte Carlo on the fitted couplings, without anisotropy, polymorph S46. The order parameter m is the root of the spins' share in their strongest wavevector, and the other columns are the largest cell's. χ is from the net moment's mean square with nothing subtracted, so in a cell with a net moment it grows with the cell
T (K)  m, 576 spins  m, 1536 spins  m, 4608 spins  C (k_B a spin)  χ (μB/T a spin)  net moment / saturation  wavevector
19.7   0.666         0.660          0.657          0.70            10.6             0.544                    0 0 0
24.4   0.634         0.628          0.622          0.66            7.09             0.495                    0 0 0
32.4   0.585         0.577          0.571          0.79            4.06             0.431                    0 0 0
43     0.518         0.504          0.494          0.77            2.09             0.357                    0 0 0
53.1   0.428         0.414          0.397          0.79            1.03             0.278                    0 0 0
70.5   0.216         0.152          0.100          0.50            0.027            0.048                    0 0 0
87.2   0.178         0.120          0.077          0.32            0.00666          0.026                    0 0.083 0
116    0.168         0.108          0.066          0.19            0.00275          0.020                    0 0.083 0
150    0.162         0.105          0.063          0.12            0.00164          0.017                    0 0.083 0.125

Peaks in that Monte Carlo, polymorph S46
spins  peak of m's variance (K)  maximum of smoothed C (K)  its height (k_B a spin)
576    62.37                     4.79                       1.18
1536   62.15                     4.47                       1.14
4608   61.77                     3.13                       1.09
peak of m's variance for 8 sets of couplings drawn from the fit's errors, each cooled through half as many temperatures, 576 spins (K): 63.73, 63.65, 62.93, 63.49, 63.06, 63.54, 63.6, 63.75
their standard deviation (K): 0.31
m at the lowest temperature (2 K), from the smallest cell to the largest: 0.951, 0.950, 0.950
the largest cell's strongest wavevector at the 52 temperatures below the peak: 0 0 0 at 52
its highest m there: 0.950

The lowest order after its own relaxation in r²SCAN+U+D4, polymorph S46
state         atoms  volume (Å³ an atom)  space group  E (eV)        gap (eV)  moments (μB)
lowest order  24     14.103               C2/m         -50997.61708  0.651     O |m| 0.03 to 0.30 Cr +0.16,+0.17,+0.73,+0.70 Ag -0.23,-0.23 Ce +0.94,+0.94



Our DFT code, the run with spin–orbit coupling, polymorph S46. Fully relativistic potentials give this energy a zero of its own.
  R²SCAN+U gives a shell that isn't half full too little orbital moment, in an f shell by several times, so its orbital and total
  moments here are unreliable
Magnetization: |M| = 1.9880 μB,  M = (+1.9880, +0.0000, +0.0054) μB
E sigma→0 (E₀):  -50946.294276 eV
--- Hubbard shell moments (per corrected site; Tr N in electrons; μ in μ_B) ---
  shell 0 (Cr): Tr N=4.3017  μ_S=(+0.2752, -0.0000, +0.0009)  μ_L=(-0.0030, +0.0000, -0.0004)  μ=(+0.2722, -0.0000, +0.0005)
  shell 1 (Cr): Tr N=4.3017  μ_S=(+0.2781, -0.0000, +0.0010)  μ_L=(-0.0031, +0.0000, -0.0004)  μ=(+0.2750, -0.0000, +0.0006)
  shell 2 (Cr): Tr N=4.2523  μ_S=(+1.0398, -0.0000, +0.0003)  μ_L=(-0.0109, -0.0000, +0.0002)  μ=(+1.0289, -0.0000, +0.0005)
  shell 3 (Cr): Tr N=4.2558  μ_S=(+1.0016, -0.0000, +0.0003)  μ_L=(-0.0103, -0.0000, +0.0003)  μ=(+0.9913, -0.0000, +0.0006)
  shell 4 (Ce): Tr N=1.1016  μ_S=(+0.9672, +0.0000, +0.0003)  μ_L=(-0.2081, +0.0000, -0.0066)  μ=(+0.7591, +0.0000, -0.0063)
  (the other shells' lines are left out)

Our DFT code, high-frequency dielectric response in HSE06, polymorph S46
The run left the spins that it started with, so it sets no share of exact exchange, and the final method is HSE06+D4.

On the structure relaxed in HSE06+D4, polymorph S46 (24 atoms, C2/m, 14.271 Å³ an atom). The gaps are between the points of a coarse k-mesh, and so are upper limits
method and order        E (eV)        gap (eV)  net moment (μB)  moments (μB)
HSE06+D4, lowest order  -50935.35428  1.583     2.0              Cr +0.00,+0.00,+0.01,+0.01 Ce +0.94,+0.94
runs in which some moments turned over or changed size, to under a third, and which so ended in another state than they started in: that relaxation

The lowest order's own cell after that relaxation, and its moments over 0.3 μB, polymorph S46. Some moments turned over or were lost in that relaxation, so this is no longer the lowest order
a =   4.9141  -3.6636   0.0433  (Å; length 6.130)
b =   4.9146   3.6644   0.0439  (Å; length 6.130)
c =   0.5964  -3.6631   9.5161  (Å; length 10.214)
element  fractional position   moment (μB)
Ce       0.2375 0.1641 0.9260  +0.94
Ce       0.7624 0.8363 0.0733  +0.94

Our DFT code, HSE06+D4, polymorph S46: the lowest order once more, with slower mixing and whole bands filled, since none of the final hybrid runs ended in it. It is on the structure that r²SCAN+U+D4 relaxed, at 500 eV and on a 2×2×2 k-mesh
Crystal: 24 atoms, lattice volume = 338.482 Å³
Magnetization: 2.0000 μB (108.0000 up, 106.0000 down)
Absolute magnetization: 2.1546 μB (∫|ρ↑−ρ↓|, with the PAW one-centre terms)
E sigma→0 (E₀):  -50934.529473 eV
gap on that mesh (eV): 1.460
element  moment in r²SCAN+U (μB)  in HSE06 (μB)
Cr       +0.73                    +0.01
Cr       +0.70                    +0.01
Ce       +0.94                    +0.94
Ce       +0.94                    +0.94
runs in which some moments turned over or changed size, to under a third, and which so ended in another state than they started in: this one

Starting structure, polymorph S6, from a relaxation in r²SCAN+rVV10 that didn't meet its tolerances
atoms  volume (Å³ an atom)
24     12.981

Our DFT code, linear response in r²SCAN+U, polymorph S6, in a first state, with U in = Ce 4.0 eV, Cr 4.0 eV, cell repeated 1×1×1
Crystal: 24 atoms, lattice volume = 311.536 Å³
Cr (atom 16 and its equivalents): n₀ = 4.3079, χ₀ = -0.6169 eV⁻¹, χ = -0.1377 eV⁻¹, U = 5.643 eV
Cr (atom 18 and its equivalents): n₀ = 4.2294, χ₀ = -0.4994 eV⁻¹, χ = -0.1383 eV⁻¹, U = 5.228 eV
Ce (atom 22 and its equivalents): n₀ = 0.7081, χ₀ = -0.3519 eV⁻¹, χ = -0.1131 eV⁻¹, U = 5.995 eV

Our DFT code, linear response in r²SCAN+U, polymorph S6, in the lowest state of the search below, with U in = Ce 6.0 eV, Cr 5.44 eV, cell repeated 1×1×1
Crystal: 24 atoms, lattice volume = 311.536 Å³
Cr (atom 16 and its equivalents): n₀ = 4.2919, χ₀ = -0.6165 eV⁻¹, χ = -0.1377 eV⁻¹, U = 5.639 eV
Cr (atom 18 and its equivalents): n₀ = 4.2032, χ₀ = -0.4768 eV⁻¹, χ = -0.1362 eV⁻¹, U = 5.246 eV
Ce (atom 22 and its equivalents): n₀ = 0.6081, χ₀ = -0.2901 eV⁻¹, χ = -0.1084 eV⁻¹, U = 5.780 eV

U by element, polymorph S6. The U used comes from the state before the last search, as the mean over that element's sites, and the last column is how far it moves when recalculated in that search's lowest state
element  U used (eV)  from             change (eV)
Ce       6.0          linear response  -0.22
Cr       5.44         linear response  0.0

Occupation-matrix control in r²SCAN+U, polymorph S6, Cr with 0 electrons on two of the cell's four Cr ions, over which the whole cell's energy is shared, while the others start as they last ended: 1 of 1 starts converged (the shell has 1 high-spin filling), and the lowest 1 are listed
start           above lowest (eV an ion)  gap (eV)  moments (μB)
↑ none, ↓ none  0.0000                    1.37      O |m| 0.00 to 0.29 Cr |m| 0.01 to 1.14 Ce +0.05,+0.05

Occupation-matrix control in r²SCAN+U, polymorph S6, Cr with 1 electrons on two of the cell's four Cr ions, over which the whole cell's energy is shared, while the others start as they last ended: 5 of 5 starts converged, and the lowest 5 end within 1 meV an ion of each other
above lowest (eV an ion)  gap (eV)  moments (μB)
0.0000                    1.37      O |m| 0.00 to 0.29 Cr |m| 0.01 to 1.14 Ce +0.05,+0.05

Occupation-matrix control in r²SCAN+U, polymorph S6, Ce with 0 electrons: 2 of 2 starts converged (its two orbital bases give 1 distinct high-spin filling), and the lowest 2 are listed
start           above lowest (eV an ion)  gap (eV)  moments (μB)
↑ none, ↓ none  0.0000                    1.38      O |m| 0.00 to 0.29 Cr |m| 0.01 to 1.14 Ce +0.05,+0.05
↑ xyz, ↓ none   0.0000                    1.37      O |m| 0.01 to 0.29 Cr |m| 0.02 to 1.14 Ce +0.05,+0.05

U-ramping in r²SCAN+U, polymorph S6
share of U  E (eV)        gap (eV)
0           -51024.15137  0.804
0.1         -51021.17779  0.958
0.2         -51018.23017  1.101
0.4         -51012.40934  1.325
0.6         -51006.68604  1.375
0.8         -51001.06324  1.376
1           -50995.55081  1.374

The routes to the ground state at that U, polymorph S6. Each is named for its start, which the run is free to leave. The fillings tried have the nominal charge's count of electrons, or one within an electron of it. Where none of them beat the state that the search began with, an element's lowest filling is that state's
route                          E (eV)        gap (eV)  moments (μB)
lowest of all                  -50995.55085  1.366     O |m| 0.01 to 0.30 Cr +0.02,+0.02,+1.14,+1.14 Ce +0.05,+0.05
each element's lowest filling  -50995.55081  1.376     O |m| 0.00 to 0.29 Cr +0.01,+0.01,+1.14,+1.14 Ce +0.05,+0.05
Our code's search              -50995.55085  1.366     O |m| 0.01 to 0.30 Cr +0.02,+0.02,+1.14,+1.14 Ce +0.05,+0.05
U-ramping                      -50995.55081  1.374     O |m| 0.00 to 0.29 Cr +0.01,+0.01,+1.14,+1.14 Ce +0.05,+0.05

The state that goes on, after relaxation of the cell and atoms in r²SCAN+U+D4, polymorph S6
state      atoms  volume (Å³ an atom)  space group  E (eV)        gap (eV)  moments (μB)
filling 1  24     13.105               P-1          -50997.91135  1.184     O |m| 0.01 to 0.37 Cr +0.02,+0.02,+1.29,+1.29 Ce +0.05,+0.05

The primitive cell to which the supercells and wavevectors below refer, and its spins, polymorph S6
a =   6.8640  -0.0203  -0.0612  (Å; length 6.864)
b =  -1.0283   6.8305   0.0487  (Å; length 6.908)
c =  -3.0309  -1.9716   6.7268  (Å; length 7.637)
element  fractional position   moment (μB)
Cr       0.1760 0.5671 0.7041  +1.29
Cr       0.8244 0.4335 0.2952  +1.29

Collinear spin orders in r²SCAN+U, polymorph S6, with the occupation matrices held (which in tests changed such energies by up to about a third): the lowest 14 of 20, each against parallel spins in its own supercell (rows of the matrix on the primitive cell)
supercell    spins     above parallel (meV a primitive cell)  gap (eV)
100/040/001  uuuuuudd  3.223                                  1.19
100/010/004  uuuuuudd  3.835                                  1.19
100/020/001  uudd      6.449                                  1.27
100/010/002  uudd      7.670                                  1.25
100/011/002  uudd      8.383                                  1.26
200/010/001  uddu      10.646                                 1.23
101/010/002  uddu      11.133                                 1.21
101/011/002  uddu      11.172                                 1.30
110/020/001  uddu      11.616                                 1.25
100/010/003  uuuddd    26.623                                 1.25
100/010/002  uddu      64.429                                 1.28
100/010/003  ududdu    64.446                                 1.28
100/010/001  ud        64.564                                 1.29
100/011/002  uddu      64.834                                 1.30

The order that is called the lowest from here on, polymorph S6
uu in 100/010/001

Heisenberg fit, E = −Σ J s·s′ over pairs of unit spins within 7.0 Å, polymorph S6: 20 orders, rms energy 47.474 meV, rms miss of an order that is left out 2.464 meV
pair   distance (Å)  pairs a cell  J (meV)  error (meV)
Cr–Cr  2.93–2.93     1             29.390   0.405
Cr–Cr  5.26–5.26     1             1.256    0.408
Cr–Cr  6.06–6.06     1             1.043    0.401
Cr–Cr  6.44–6.44     1             0.704    0.398
Cr–Cr  6.46–6.46     1             1.188    0.388
Cr–Cr  6.86–6.86     2             1.096    0.200
Cr–Cr  6.91–6.91     2             0.545    0.202

Our DFT code, HSE06, polymorph S6, the lowest order, run in supercell 100/040/001
Crystal: 96 atoms, lattice volume = 1258.058 Å³
Magnetization: 8.0000 μB (432.0000 up, 424.0000 down)
Absolute magnetization: 12.8289 μB (∫|ρ↑−ρ↓|, with the PAW one-centre terms)
E sigma→0 (E₀):  -203719.166450 eV

Our DFT code, HSE06, polymorph S6, a rival (uuuuuudd in 100/040/001), run in supercell 100/040/001
Crystal: 96 atoms, lattice volume = 1258.058 Å³
Magnetization: 4.0000 μB (430.0000 up, 426.0000 down)
Absolute magnetization: 12.8086 μB (∫|ρ↑−ρ↓|, with the PAW one-centre terms)
E sigma→0 (E₀):  -203719.166229 eV

That rival above the lowest order, polymorph S6. It is the closest among the orders that fit one supercell with the lowest, kept their moments before the hybrid and differ from it in the fitted pairs' alignments. The hybrid's difference is rounded to a hundredth of a meV
functional  meV a primitive cell
r²SCAN+U    3.223
HSE06       0.060

Classical Monte Carlo on the fitted couplings, without anisotropy, polymorph S6. The order parameter m is the root of the spins' share in their strongest wavevector, and the other columns are the largest cell's. χ is from the net moment's mean square with nothing subtracted, so in a cell with a net moment it grows with the cell
T (K)  m, 432 spins  m, 1280 spins  m, 4032 spins  C (k_B a spin)  χ (μB/T a spin)  net moment / saturation  wavevector
12.6   0.889         0.884          0.880          0.88            92.9             0.880                    0 0 0
16.7   0.846         0.840          0.837          1.09            63.2             0.837                    0 0 0
20.7   0.798         0.794          0.787          1.17            45.2             0.787                    0 0 0
27.4   0.714         0.696          0.690          1.15            26.2             0.690                    0 0 0
36.4   0.537         0.501          0.475          1.47            9.39             0.475                    0 0 0
48.3   0.240         0.161          0.106          0.82            0.119            0.055                    0 0.083 0
59.8   0.198         0.129          0.082          0.67            0.051            0.041                    0 0.083 0
77     0.180         0.113          0.071          0.57            0.022            0.031                    0 0.083 0
98.1   0.169         0.106          0.065          0.47            0.0125           0.026                    0.071 0 0

Peaks in that Monte Carlo, polymorph S6
spins  peak of m's variance (K)  maximum of smoothed C (K)  its height (k_B a spin)
432    40.68                     39.1                       1.47
1280   40.37                     36.4                       1.81
4032   39.55                     33.9                       1.48
peak of m's variance for 8 sets of couplings drawn from the fit's errors, each cooled through half as many temperatures, 432 spins (K): 42.22, 37.07, 41.89, 38.82, 44.37, 43.79, 41.16, 35.47
their standard deviation (K): 3.18
m at the lowest temperature (2 K), from the smallest cell to the largest: 0.984, 0.983, 0.983
the largest cell's strongest wavevector at the 42 temperatures below the peak: 0 0 0 at 42
its highest m there: 0.983

The lowest order after its own relaxation in r²SCAN+U+D4, polymorph S6
state         atoms  volume (Å³ an atom)  space group  E (eV)        gap (eV)  moments (μB)
lowest order  24     13.105               P-1          -50997.91135  1.184     O |m| 0.01 to 0.37 Cr +0.02,+0.02,+1.29,+1.29 Ce +0.05,+0.05



Our DFT code, the run with spin–orbit coupling, polymorph S6. Fully relativistic potentials give this energy a zero of its own.
  R²SCAN+U gives a shell that isn't half full too little orbital moment, in an f shell by several times, so its orbital and total
  moments here are unreliable
Magnetization: |M| = 2.0000 μB,  M = (+2.0000, +0.0004, +0.0004) μB
E sigma→0 (E₀):  -50946.607189 eV
--- Hubbard shell moments (per corrected site; Tr N in electrons; μ in μ_B) ---
  shell 0 (Cr): Tr N=4.2904  μ_S=(+0.0163, +0.0002, -0.0000)  μ_L=(-0.0000, -0.0000, +0.0002)  μ=(+0.0163, +0.0002, +0.0002)
  shell 1 (Cr): Tr N=4.2905  μ_S=(+0.0164, +0.0002, -0.0000)  μ_L=(-0.0000, -0.0000, +0.0002)  μ=(+0.0164, +0.0002, +0.0002)
  shell 2 (Cr): Tr N=4.1885  μ_S=(+1.7858, +0.0003, +0.0001)  μ_L=(-0.0114, -0.0031, -0.0020)  μ=(+1.7745, -0.0028, -0.0019)
  shell 3 (Cr): Tr N=4.1882  μ_S=(+1.7884, +0.0003, +0.0001)  μ_L=(-0.0113, -0.0032, -0.0020)  μ=(+1.7771, -0.0029, -0.0019)
  shell 4 (Ce): Tr N=0.6046  μ_S=(+0.0536, +0.0003, -0.0000)  μ_L=(-0.0032, -0.0010, +0.0029)  μ=(+0.0505, -0.0008, +0.0029)
  (the other shells' lines are left out)

Our DFT code, high-frequency dielectric response in HSE06, polymorph S6
The run left the spins that it started with, so it sets no share of exact exchange, and the final method is HSE06+D4.

On the structure relaxed in HSE06+D4, polymorph S6 (24 atoms, P-1, 13.038 Å³ an atom). The gaps are between the points of a coarse k-mesh, and so are upper limits
method and order        E (eV)        gap (eV)  net moment (μB)  moments (μB)
HSE06+D4, lowest order  -50935.44078  2.853     2.0              O |m| 0.00 to 0.12 Cr +0.00,+0.00,+0.79,+0.79 Ce +0.02,+0.02

The lowest order's own cell after that relaxation, and its moments over 0.3 μB, polymorph S6
a =   6.7268  -0.0150   0.0051  (Å; length 6.727)
b =  -1.0024   6.9210  -0.0282  (Å; length 6.993)
c =  -2.9071  -2.0663   6.7293  (Å; length 7.616)
element  fractional position   moment (μB)
Cr       0.1739 0.5683 0.6999  +0.79
Cr       0.8258 0.4320 0.2991  +0.79

Starting structure, polymorph S64, from a relaxation in r²SCAN+rVV10 that didn't meet its tolerances
atoms  volume (Å³ an atom)
24     13.131

Our DFT code, linear response in r²SCAN+U, polymorph S64, in a first state, with U in = Ce 4.0 eV, cell repeated 1×1×1
Crystal: 24 atoms, lattice volume = 315.142 Å³
Ce (atom 22 and its equivalents): n₀ = 1.1356, χ₀ = -0.0422 eV⁻¹, χ = -0.0353 eV⁻¹, U = 4.634 eV

Our DFT code, linear response in r²SCAN+U, polymorph S64, in the lowest state of the search below, with U in = Ce 4.63 eV, cell repeated 1×1×1
Crystal: 24 atoms, lattice volume = 315.142 Å³
Ce (atom 22 and its equivalents): n₀ = 1.1289, χ₀ = -0.0361 eV⁻¹, χ = -0.0312 eV⁻¹, U = 4.303 eV

U by element, polymorph S64. The U used comes from the state before the last search, as the mean over that element's sites, and the last column is how far it moves when recalculated in that search's lowest state
element  U used (eV)  from             change (eV)
Ce       4.63         linear response  -0.33

Occupation-matrix control in r²SCAN+U, polymorph S64, Ce with 1 electrons: 11 of 11 starts converged (its two orbital bases give 11 distinct high-spin fillings), and the lowest 10 are listed.
  
start                above lowest (eV an ion)  gap (eV)  moments (μB)
↑ x(y2-z2), ↓ none   0.0000                    1.75      Ce +0.94,+0.94
↑ xz2, ↓ none        0.0000                    1.75      Ce +0.94,+0.94
↑ xyz, ↓ none        0.0013                    1.75      Ce +0.94,+0.94
↑ z(x2-y2), ↓ none   0.0093                    1.70      Ce +0.94,+0.94
↑ x3, ↓ none         0.0300                    1.70      Ce +0.94,+0.94
↑ z3, ↓ none         0.0301                    1.70      Ce +0.94,+0.94
↑ y(z2-x2), ↓ none   0.0301                    1.71      Ce +0.94,+0.94
↑ yz2, ↓ none        0.0301                    1.71      Ce +0.94,+0.94
↑ x(x2-3y2), ↓ none  0.2553                    1.50      Ce +0.93,+0.93
↑ y3, ↓ none         0.2617                    1.41      Ce +0.93,+0.93

Our DFT code, U-ramping in r²SCAN+U, polymorph S64 (some columns)
ramp step   1: up U = 0.0000 eV  F+E_penalty+E_count = -51024.04498941 eV  (n_scf = 88, accepted)
ramp step   2: up U = 0.2500 eV  F+E_penalty+E_count = -51023.95029526 eV  (n_scf = 34, accepted)
ramp step   3: up U = 0.5000 eV  F+E_penalty+E_count = -51023.86314240 eV  (n_scf = 32, accepted)
ramp step   4: up U = 1.0000 eV  F+E_penalty+E_count = -51023.70863892 eV  (n_scf = 43, accepted)
ramp step   5: up U = 1.5000 eV  F+E_penalty+E_count = -51023.57593587 eV  (n_scf = 43, accepted)
ramp step   6: up U = 2.2500 eV  F+E_penalty+E_count = -51023.40632691 eV  (n_scf = 50, accepted)
ramp step   7: up U = 3.0000 eV  F+E_penalty+E_count = -51023.26057213 eV  (n_scf = 61, accepted)
ramp step   8: up U = 3.7500 eV  F+E_penalty+E_count = -51023.13116167 eV  (n_scf = 58, accepted)
ramp step   9: up U = 4.5000 eV  F+E_penalty+E_count = -51023.01408758 eV  (n_scf = 63, accepted)
ramp step  10: up U = 4.6300 eV  F+E_penalty+E_count = -51022.99486074 eV  (n_scf = 38, accepted)

The routes to the ground state at that U, polymorph S64. Each is named for its start, which the run is free to leave. The fillings tried have the nominal charge's count of electrons, or one within an electron of it. Where none of them beat the state that the search began with, an element's lowest filling is that state's
route                          E (eV)        gap (eV)  moments (μB)
lowest of all                  -51022.99486  1.746     Ce +0.94,+0.94
each element's lowest filling  -51022.99473  1.749     Ce +0.94,+0.94
Our code's search              -51022.99482  1.747     Ce +0.94,+0.94
U-ramping                      -51022.99486  1.746     Ce +0.94,+0.94

Unlike fillings after relaxation of the cell and atoms in r²SCAN+U+D4, polymorph S64. The spin orders are calculated on filling 2
state      atoms  volume (Å³ an atom)  space group  E (eV)        gap (eV)  moments (μB)
filling 1  24     13.168               P-1          -51025.56442  1.87      Ce +0.96,+0.96
filling 2  24     13.166               P-1          -51025.56465  1.867     Ce +0.96,+0.96

The primitive cell to which the supercells and wavevectors below refer, and its spins, polymorph S64
a =   6.6341   0.1085  -0.2098  (Å; length 6.638)
b =   1.6113   6.5899  -0.1277  (Å; length 6.785)
c =  -0.2164  -0.0858   7.2644  (Å; length 7.268)
element  fractional position   moment (μB)
Ce       0.8846 0.7728 0.3268  +0.96
Ce       0.1154 0.2278 0.6723  +0.96

Collinear spin orders in r²SCAN+U, polymorph S64, with the occupation matrices held (which in tests changed such energies by up to about a third): the lowest 14 of 22, each against parallel spins in its own supercell (rows of the matrix on the primitive cell)
supercell    spins     above parallel (meV a primitive cell)  gap (eV)
101/011/002  uudd      -0.033                                 1.85
110/020/001  uudd      -0.033                                 1.86
100/011/002  uddu      -0.026                                 1.85
100/020/001  uddu      -0.026                                 1.85
101/010/002  uddu      -0.017                                 1.85
100/040/001  uuuuduud  -0.013                                 1.84
100/010/002  uudd      -0.010                                 1.85
200/010/001  uddu      -0.006                                 1.85
100/010/004  uuuuuudd  -0.005                                 1.84
300/010/001  uuduud    -0.005                                 1.85
400/010/001  uuuuduud  -0.004                                 1.85
101/010/002  uudd      -0.003                                 1.85
100/010/003  uududd    0.000                                  1.85
100/010/002  uddu      0.007                                  1.85

The order that is called the lowest from here on, polymorph S64
uu in 100/010/001
It lies 0.033 meV a primitive cell above uudd in 101/011/002, and is taken because a near-tie goes to the earlier supercell in a fixed list, and to parallel spins.

Heisenberg fit, E = −Σ J s·s′ over pairs of unit spins within 7.07 Å, polymorph S64: 22 orders, rms energy 0.022 meV, rms miss of an order that is left out 0.022 meV
pair   distance (Å)  pairs a cell  J (meV)         error (meV)
Ce–Ce  4.42–4.44     2             not determined
Ce–Ce  5.91–5.91     1             not determined
Ce–Ce  5.95–5.95     1             not determined
Ce–Ce  6.24–6.24     1             not determined
Ce–Ce  6.64–6.64     2             not determined
Ce–Ce  6.79–6.79     2             not determined
Ce–Ce  6.95–6.95     1             not determined

Our DFT code, HSE06, polymorph S64, the lowest order, run in supercell 100/011/002
Crystal: 48 atoms, lattice volume = 631.952 Å³
Magnetization: 4.0000 μB (216.0000 up, 212.0000 down)
Absolute magnetization: 4.2746 μB (∫|ρ↑−ρ↓|, with the PAW one-centre terms)
E sigma→0 (E₀):  -101860.046086 eV

Our DFT code, HSE06, polymorph S64, a rival (uddu in 100/011/002), run in supercell 100/011/002
Crystal: 48 atoms, lattice volume = 631.952 Å³
Magnetization: 0.0000 μB (214.0000 up, 214.0000 down)
Absolute magnetization: 4.2552 μB (∫|ρ↑−ρ↓|, with the PAW one-centre terms)
E sigma→0 (E₀):  -101860.046170 eV

That rival above the lowest order, polymorph S64. It is the closest among the orders that fit one supercell with the lowest, kept their moments before the hybrid and differ from it in the fitted pairs' alignments. The hybrid's difference is rounded to a hundredth of a meV
functional  meV a primitive cell
r²SCAN+U    -0.026
HSE06       -0.040
other orders that lie below that rival in r²SCAN+U and weren't run in HSE06: 2, the nearest within 0.033 meV of the lowest

No Monte Carlo for polymorph S64, as the fit doesn't determine the couplings: the orders' rms energy is under a tenth of a meV
range of the orders' energies, a spin, over k_B (K): 0.493

The lowest order after its own relaxation in r²SCAN+U+D4, polymorph S64
state         atoms  volume (Å³ an atom)  space group  E (eV)        gap (eV)  moments (μB)
lowest order  24     13.166               P-1          -51025.56465  1.867     Ce +0.96,+0.96



Our DFT code, the run with spin–orbit coupling, polymorph S64. Fully relativistic potentials give this energy a zero of its own.
  R²SCAN+U gives a shell that isn't half full too little orbital moment, in an f shell by several times, so its orbital and total
  moments here are unreliable
Magnetization: |M| = 1.9812 μB,  M = (+1.9812, -0.0002, +0.0001) μB
E sigma→0 (E₀):  -50974.190109 eV
--- Hubbard shell moments (per corrected site; Tr N in electrons; μ in μ_B) ---
  shell 0 (Ce): Tr N=1.1200  μ_S=(+0.9873, +0.0000, +0.0000)  μ_L=(-0.2057, -0.0003, +0.0026)  μ=(+0.7816, -0.0002, +0.0026)
  shell 1 (Ce): Tr N=1.1200  μ_S=(+0.9873, +0.0000, +0.0000)  μ_L=(-0.2056, -0.0001, +0.0027)  μ=(+0.7817, -0.0001, +0.0027)

Our DFT code, high-frequency dielectric tensor by linear response in HSE06, polymorph S64, and the hybrid's share of exact exchange
  4.528    0.116   -0.079
  0.116    4.266   -0.013
 -0.081   -0.016    4.190
3 / trace = 3 / 12.985 = 0.231
Our DFT code warned that the k-mesh looks too coarse for this response.

On the structure relaxed in r2SCAN+EpsX+D4, polymorph S64 (24 atoms, P-1, 13.018 Å³ an atom). The gaps are between the points of a coarse k-mesh, and so are upper limits
method and order              E (eV)        gap (eV)  net moment (μB)  moments (μB)
r2SCAN+EpsX+D4, lowest order  -51005.90876  3.203     2.0              Ce +0.96,+0.96
HSE06+D4, lowest order        -50935.34217  2.312     2.0              Ce +0.95,+0.95

The lowest order's own cell after that relaxation, and its moments over 0.3 μB, polymorph S64
a =   6.5862   0.0564  -0.1668  (Å; length 6.589)
b =   1.5470   6.5940  -0.1302  (Å; length 6.774)
c =  -0.1684  -0.0992   7.2144  (Å; length 7.217)
element  fractional position   moment (μB)
Ce       0.8842 0.7701 0.3290  +0.96
Ce       0.1158 0.2306 0.6702  +0.96
